# Phonons of S200 in DFT: TbPrHf2F14

Calculated with VASP (r²SCAN+rVV10) and phonopy.

## The displacements

| Run | Atom | Displacement (Å) | Energy above the undisplaced cell (meV) | Restoring force over displacement (eV/Å²) | Electronic steps |
| --- | --- | --- | --- | --- | --- |
| 1 | F 1 | 0.0200 0.0000 −0.0001 | 2.03 | 8.340 | 9 |
| 2 | F 1 | 0.0000 0.0200 0.0000 | 2.11 | 9.254 | 9 |
| 3 | F 1 | 0.0091 0.0000 0.0178 | 2.85 | 12.688 | 9 |
| 4 | F 3 | 0.0200 0.0000 −0.0001 | 2.35 | 9.709 | 9 |
| 5 | F 3 | 0.0000 0.0200 0.0000 | 2.73 | 11.037 | 9 |
| 6 | F 3 | 0.0091 0.0000 0.0178 | 1.67 | 6.400 | 9 |
| 7 | F 5 | 0.0200 0.0000 −0.0001 | 1.73 | 7.185 | 9 |
| 8 | F 5 | 0.0000 0.0200 0.0000 | 2.11 | 8.917 | 9 |
| 9 | F 5 | 0.0091 0.0000 0.0178 | 2.59 | 11.374 | 9 |
| 10 | F 7 | 0.0200 0.0000 −0.0001 | 2.21 | 9.142 | 9 |
| 11 | F 7 | 0.0000 0.0200 0.0000 | 2.44 | 10.256 | 9 |
| 12 | F 7 | 0.0091 0.0000 0.0178 | 1.59 | 5.755 | 9 |
| 13 | F 9 | 0.0200 0.0000 −0.0001 | 2.49 | 9.506 | 9 |
| 14 | F 9 | 0.0000 0.0200 0.0000 | 2.69 | 9.593 | 9 |
| 15 | F 9 | 0.0091 0.0000 0.0178 | 2.80 | 11.131 | 9 |
| 16 | F 11 | 0.0200 0.0000 −0.0001 | 1.42 | 5.476 | 9 |
| 17 | F 11 | 0.0000 0.0200 0.0000 | 1.78 | 7.440 | 9 |
| 18 | F 11 | 0.0091 0.0000 0.0178 | 1.62 | 6.924 | 9 |
| 19 | F 13 | 0.0200 0.0000 −0.0001 | 2.19 | 9.383 | 9 |
| 20 | F 13 | 0.0000 0.0200 0.0000 | 2.43 | 9.456 | 9 |
| 21 | F 13 | 0.0091 0.0000 0.0178 | 2.67 | 11.740 | 9 |
| 22 | F 15 | 0.0200 0.0000 −0.0001 | 1.38 | 5.404 | 9 |
| 23 | F 15 | 0.0000 0.0200 0.0000 | 2.15 | 8.371 | 9 |
| 24 | F 15 | 0.0091 0.0000 0.0178 | 1.84 | 7.126 | 9 |
| 25 | F 17 | 0.0200 0.0000 −0.0001 | 2.45 | 9.879 | 9 |
| 26 | F 17 | 0.0000 0.0200 0.0000 | 2.34 | 9.432 | 9 |
| 27 | F 17 | 0.0091 0.0000 0.0178 | 1.30 | 4.806 | 9 |
| 28 | F 19 | 0.0200 0.0000 −0.0001 | 1.98 | 7.855 | 9 |
| 29 | F 19 | 0.0000 0.0200 0.0000 | 1.67 | 6.439 | 9 |
| 30 | F 19 | 0.0091 0.0000 0.0178 | 1.95 | 7.840 | 9 |
| 31 | F 21 | 0.0200 0.0000 −0.0001 | 2.03 | 8.713 | 9 |
| 32 | F 21 | 0.0000 0.0200 0.0000 | 2.48 | 10.146 | 9 |
| 33 | F 21 | 0.0091 0.0000 0.0178 | 1.27 | 4.731 | 9 |
| 34 | F 23 | 0.0200 0.0000 −0.0001 | 1.95 | 7.957 | 9 |
| 35 | F 23 | 0.0000 0.0200 0.0000 | 1.93 | 7.214 | 9 |
| 36 | F 23 | 0.0091 0.0000 0.0178 | 2.45 | 10.051 | 9 |
| 37 | F 49 | 0.0200 0.0000 −0.0001 | 2.39 | 9.948 | 9 |
| 38 | F 49 | 0.0000 0.0200 0.0000 | 2.11 | 9.953 | 9 |
| 39 | F 49 | 0.0091 0.0000 0.0178 | 1.95 | 7.406 | 9 |
| 40 | F 53 | 0.0200 0.0000 −0.0001 | 2.36 | 10.316 | 9 |
| 41 | F 53 | 0.0000 0.0200 0.0000 | 1.92 | 8.868 | 9 |
| 42 | F 53 | 0.0091 0.0000 0.0178 | 2.04 | 8.287 | 9 |
| 43 | Pr 57 | 0.0200 0.0000 −0.0001 | 2.43 | 10.152 | 9 |
| 44 | Pr 57 | 0.0000 0.0200 0.0000 | 3.26 | 14.167 | 9 |
| 45 | Pr 57 | 0.0091 0.0000 0.0178 | 3.17 | 12.913 | 9 |
| 46 | Tb 61 | 0.0200 0.0000 −0.0001 | 2.68 | 11.424 | 9 |
| 47 | Tb 61 | 0.0000 0.0200 0.0000 | 3.32 | 14.234 | 9 |
| 48 | Tb 61 | 0.0091 0.0000 0.0178 | 2.69 | 12.227 | 9 |
| 49 | Hf 65 | 0.0200 0.0000 −0.0001 | 6.61 | 30.350 | 9 |
| 50 | Hf 65 | 0.0000 0.0200 0.0000 | 7.16 | 34.244 | 9 |
| 51 | Hf 65 | 0.0091 0.0000 0.0178 | 5.94 | 27.832 | 9 |
| 52 | Hf 69 | 0.0200 0.0000 −0.0001 | 6.53 | 30.703 | 9 |
| 53 | Hf 69 | 0.0000 0.0200 0.0000 | 6.96 | 33.417 | 9 |
| 54 | Hf 69 | 0.0091 0.0000 0.0178 | 5.83 | 27.335 | 9 |
| 55 | F 1 | −0.0200 0.0000 0.0001 | 2.03 | 8.140 | 9 |
| 56 | F 1 | 0.0000 −0.0200 0.0000 | 2.34 | 9.188 | 9 |
| 57 | F 1 | −0.0091 0.0000 −0.0178 | 2.85 | 12.025 | 9 |
| 58 | F 3 | −0.0200 0.0000 0.0001 | 2.24 | 9.465 | 9 |
| 59 | F 3 | 0.0000 −0.0200 0.0000 | 2.49 | 11.236 | 9 |
| 60 | F 3 | −0.0091 0.0000 −0.0178 | 1.67 | 6.473 | 9 |
| 61 | F 5 | −0.0200 0.0000 0.0001 | 1.90 | 7.208 | 9 |
| 62 | F 5 | 0.0000 −0.0200 0.0000 | 2.16 | 8.720 | 9 |
| 63 | F 5 | −0.0091 0.0000 −0.0178 | 2.79 | 11.739 | 9 |
| 64 | F 7 | −0.0200 0.0000 0.0001 | 2.32 | 9.624 | 9 |
| 65 | F 7 | 0.0000 −0.0200 0.0000 | 2.48 | 10.504 | 9 |
| 66 | F 7 | −0.0091 0.0000 −0.0178 | 1.49 | 5.806 | 9 |
| 67 | F 9 | −0.0200 0.0000 0.0001 | 2.05 | 9.390 | 9 |
| 68 | F 9 | 0.0000 −0.0200 0.0000 | 2.06 | 10.369 | 9 |
| 69 | F 9 | −0.0091 0.0000 −0.0178 | 2.42 | 11.154 | 9 |
| 70 | F 11 | −0.0200 0.0000 0.0001 | 1.54 | 5.481 | 9 |
| 71 | F 11 | 0.0000 −0.0200 0.0000 | 1.89 | 7.234 | 9 |
| 72 | F 11 | −0.0091 0.0000 −0.0178 | 1.86 | 6.626 | 9 |
| 73 | F 13 | −0.0200 0.0000 0.0001 | 2.36 | 9.516 | 9 |
| 74 | F 13 | 0.0000 −0.0200 0.0000 | 2.22 | 9.932 | 9 |
| 75 | F 13 | −0.0091 0.0000 −0.0178 | 2.80 | 11.740 | 9 |
| 76 | F 15 | −0.0200 0.0000 0.0001 | 1.59 | 5.645 | 9 |
| 77 | F 15 | 0.0000 −0.0200 0.0000 | 1.93 | 8.187 | 9 |
| 78 | F 15 | −0.0091 0.0000 −0.0178 | 1.83 | 7.361 | 9 |
| 79 | F 17 | −0.0200 0.0000 0.0001 | 2.32 | 10.189 | 9 |
| 80 | F 17 | 0.0000 −0.0200 0.0000 | 2.22 | 9.584 | 9 |
| 81 | F 17 | −0.0091 0.0000 −0.0178 | 1.41 | 4.887 | 9 |
| 82 | F 19 | −0.0200 0.0000 0.0001 | 1.94 | 7.968 | 9 |
| 83 | F 19 | 0.0000 −0.0200 0.0000 | 1.67 | 6.385 | 9 |
| 84 | F 19 | −0.0091 0.0000 −0.0178 | 2.01 | 8.176 | 9 |
| 85 | F 21 | −0.0200 0.0000 0.0001 | 2.20 | 8.597 | 9 |
| 86 | F 21 | 0.0000 −0.0200 0.0000 | 2.40 | 10.381 | 9 |
| 87 | F 21 | −0.0091 0.0000 −0.0178 | 1.39 | 4.761 | 9 |
| 88 | F 23 | −0.0200 0.0000 0.0001 | 1.98 | 7.830 | 9 |
| 89 | F 23 | 0.0000 −0.0200 0.0000 | 1.69 | 7.148 | 9 |
| 90 | F 23 | −0.0091 0.0000 −0.0178 | 2.25 | 9.685 | 9 |
| 91 | F 49 | −0.0200 0.0000 0.0001 | 2.42 | 10.271 | 9 |
| 92 | F 49 | 0.0000 −0.0200 0.0000 | 2.58 | 9.685 | 9 |
| 93 | F 49 | −0.0091 0.0000 −0.0178 | 1.75 | 7.226 | 9 |
| 94 | F 53 | −0.0200 0.0000 0.0001 | 2.49 | 10.086 | 9 |
| 95 | F 53 | 0.0000 −0.0200 0.0000 | 2.35 | 8.670 | 9 |
| 96 | F 53 | −0.0091 0.0000 −0.0178 | 2.09 | 8.470 | 9 |
| 97 | Pr 57 | −0.0200 0.0000 0.0001 | 2.45 | 10.431 | 9 |
| 98 | Pr 57 | 0.0000 −0.0200 0.0000 | 3.14 | 14.010 | 9 |
| 99 | Pr 57 | −0.0091 0.0000 −0.0178 | 2.74 | 12.842 | 9 |
| 100 | Tb 61 | −0.0200 0.0000 0.0001 | 2.55 | 10.914 | 9 |
| 101 | Tb 61 | 0.0000 −0.0200 0.0000 | 3.09 | 14.039 | 9 |
| 102 | Tb 61 | −0.0091 0.0000 −0.0178 | 2.95 | 12.124 | 9 |
| 103 | Hf 65 | −0.0200 0.0000 0.0001 | 6.21 | 29.937 | 9 |
| 104 | Hf 65 | 0.0000 −0.0200 0.0000 | 7.27 | 34.092 | 9 |
| 105 | Hf 65 | −0.0091 0.0000 −0.0178 | 5.99 | 27.999 | 9 |
| 106 | Hf 69 | −0.0200 0.0000 0.0001 | 6.60 | 31.126 | 9 |
| 107 | Hf 69 | 0.0000 −0.0200 0.0000 | 7.10 | 33.051 | 9 |
| 108 | Hf 69 | −0.0091 0.0000 −0.0178 | 5.88 | 27.419 | 9 |

## The run that the report quotes

```
DAV:   3    -0.108654450115E+04   -0.23511E-01   -0.11577E+00  1032   0.311E+00    0.561E+00
DAV:   4    -0.108648033978E+04    0.64161E-01   -0.38418E-01  1056   0.264E+00    0.149E+00
DAV:   5    -0.108648002218E+04    0.31760E-03   -0.30518E-02  1088   0.665E-01    0.187E+00
DAV:   6    -0.108647993656E+04    0.85628E-04   -0.18211E-03  1160   0.196E-01    0.305E-01
DAV:   7    -0.108647991014E+04    0.26414E-04   -0.27826E-04  1280   0.740E-02    0.105E-01
DAV:   8    -0.108647990426E+04    0.58818E-05   -0.42436E-05  1040   0.432E-02    0.358E-02
DAV:   9    -0.108647990504E+04   -0.78247E-06   -0.61114E-06   640   0.105E-02
   1 F= -.10864799E+04 E0= -.10864799E+04  d E =-.544917E-45
```

```
  FREE ENERGIE OF THE ION-ELECTRON SYSTEM (eV)
  ---------------------------------------------------
  free  energy   TOTEN  =     -1086.47990504 eV

  energy  without entropy=    -1086.47990504  energy(sigma->0) =    -1086.47990504
 POSITION                                       TOTAL-FORCE (eV/Angst)
 -----------------------------------------------------------------------------------
     12.69156      7.11590      7.52907         0.000326     -0.002610      0.002754
      7.89393      7.11590      7.54227         0.001359     -0.008402      0.001536
      3.07870      3.64048      5.33252        -0.007222      0.000242      0.003227
      7.87633      3.64048      5.31932        -0.006609      0.009255      0.009419
      1.47443      2.38023      1.36841        -0.000430      0.015105      0.002351
      6.27206      2.38023      1.35521         0.004802      0.052529      0.000420
     11.04746      8.45696      3.58882        -0.003433     -0.008619     -0.001172
      6.24983      8.45696      3.60202        -0.001425     -0.006511     -0.001189
      0.76880      9.09588      1.18403        -0.014684     -0.024421     -0.006932
      5.56643      9.09588      1.17083        -0.013075     -0.037633     -0.004150
      9.75801      0.95249      3.20592         0.001101      0.005320      0.006147
      4.96038      0.95249      3.21912         0.003531      0.006592      0.014696
     13.33379      4.31670      7.68408        -0.007265     -0.000108      0.002506
      8.53616      4.31670      7.69728        -0.052341      0.119657     -0.040260
      4.22265      5.87373      5.64628         0.003394     -0.008271     -0.001473
      9.02028      5.87373      5.63308         0.002012     -0.014703      0.007680
     10.45676      3.38518      3.72234         0.001208      0.004207      0.002223
      5.65913      3.38518      3.73554        -0.001453      0.004804     -0.000100
     10.48527      6.48807      1.89480         0.001555     -0.004924      0.002052
      5.68764      6.48807      1.90800         0.000796     -0.010469     -0.001282
      3.75492      8.32164      5.06454         0.009968     -0.009338     -0.004221
      8.55256      8.32164      5.05134         0.007041     -0.009385     -0.002275
      3.68159      1.76944      6.97393         0.009729      0.002592     -0.007284
      8.47922      1.76944      6.96073         0.024796      0.044161      0.008092
     10.90969      1.33192      8.04231        -0.082359      0.106472      0.017515
      6.11206      1.33192      8.05550        -0.011023      0.007730     -0.002897
     10.93192      7.40866      5.79549         0.002736     -0.013717      0.000875
      6.13429      7.40866      5.80869         0.004470     -0.013650      0.001897
      3.21647      6.14841      0.87904        -0.003224     -0.009006     -0.001289
      8.01411      6.14841      0.86584        -0.009314     -0.002396      0.000295
      3.23407      2.67298      3.10199         0.002284      0.005639      0.000846
      8.03170      2.67298      3.08879         0.001891      0.000327      0.003782
      4.36042      3.91515      1.19280        -0.006950      0.068586      0.039852
      9.15805      3.91515      1.17960         0.000629      0.010714     -0.002649
      3.87630      5.47218      3.25700         0.002897      0.000159     -0.003419
      8.67393      5.47218      3.24380         0.001019      0.003044      0.001088
      9.62024      8.83640      7.65940        -0.000115     -0.024130      0.009994
      4.82261      8.83640      7.67260         0.003226     -0.008154      0.008349
     10.22629      0.69300      5.61112        -0.012182      0.022372     -0.018823
      5.42866      0.69300      5.62432        -0.012760      0.020638     -0.006606
      3.81936      8.01945      2.52045         0.002759     -0.002517     -0.003659
      8.61699      8.01945      2.50725         0.002741      0.000267     -0.004032
      3.89270      1.46725      0.61106         0.080646      0.119246     -0.061260
      8.69033      1.46725      0.59786         0.013614      0.009981      0.000288
     10.34750      3.30081      6.34828         0.004691      0.035880      0.019862
      5.54987      3.30081      6.36148         0.002899      0.008453      0.003413
     10.31899      6.40370      8.17582         0.001310     -0.020933     -0.001648
      5.52136      6.40370      8.18902         0.001014     -0.003704      0.000614
     11.22223      5.64692      4.19585         0.002217      0.008565     -0.003075
      6.42460      5.64692      4.20905         0.002718      0.008271     -0.002762
     11.08446      4.14196      8.64934         0.071534      0.075022     -0.002851
      6.28683      4.14196      8.66253         0.017293     -0.002559     -0.007398
      2.89358      0.88281      4.73112         0.007301      0.015579     -0.001832
      7.69121      0.88281      4.71792         0.003836      0.012682     -0.006419
      3.03135      8.90607      0.27764         0.004806     -0.027527     -0.000885
      7.82898      8.90607      0.26444         0.011475     -0.021380      0.001876
      2.50209      0.42298      2.34154         0.026238      0.014400     -0.042282
      7.29973      0.42298      2.32834        -0.015909      0.006010     -0.032923
     11.95959      9.36591      6.76863        -0.030338      0.049192      0.016336
      7.16196      9.36591      6.78182         0.020116      0.036512      0.004550
     11.71559      5.31409      6.53745         0.023812      0.019153     -0.027034
      6.91796      5.31409      6.55065        -0.046906      0.023271     -0.025348
      2.25810      4.47479      2.11037        -0.036679      0.000769      0.030549
      7.05573      4.47479      2.09717         0.024078     -0.002830      0.051624
      9.55723      2.76825      8.50337        -0.006431     -0.681411      0.010430
      4.75960      2.74825      8.51657        -0.008899     -0.042062      0.004981
      9.69500      7.04064      4.04989        -0.004956      0.019347      0.000949
      4.89737      7.04064      4.06309        -0.009918      0.019293      0.007547
      4.58632      7.52740      0.36669         0.000625      0.081702      0.004761
      9.38395      7.52740      0.35349        -0.000926      0.033055      0.000426
      4.44854      2.26149      4.82017        -0.000857     -0.030212      0.001722
      9.24618      2.26149      4.80697        -0.008809     -0.055216      0.021904
 -----------------------------------------------------------------------------------
    total drift:                               -0.007863      0.000522      0.001782
```

## Frequencies at the wave vectors that the supercell holds, in THz

(0.500, 0.500, 0.000): 1.36 1.36 2.32 2.32 2.56 2.56 2.91 2.91 3.00 3.00 3.10 3.10 3.31 3.31 3.73 3.73 3.90 3.90 4.26 4.26 4.58 4.58 4.68 4.68 4.92 4.92 5.09 5.09 5.30 5.30 5.39 5.39 5.58 5.58 5.69 5.69 5.86 5.86 6.11 6.11 6.49 6.49 6.69 6.69 6.88 6.88 7.11 7.11 7.40 7.40 7.92 7.92 8.13 8.13 8.28 8.28 8.40 8.40 8.54 8.54 9.01 9.01 9.19 9.19 9.81 9.81 10.13 10.13 10.27 10.27 10.41 10.41 10.77 10.77 11.20 11.20 11.47 11.47 11.67 11.67 11.91 11.91 12.18 12.18 12.61 12.61 13.00 13.00 13.15 13.15 13.45 13.45 14.26 14.26 14.49 14.49 14.94 14.94 15.33 15.33 16.27 16.27 17.07 17.07 17.82 17.82 18.27 18.27
